# The removal of an element for S44: KSe5Br3N4O3

Its self-consistent runs, the preliminary ones and those for corrections included. Energies and band edges depend on the cutoff and k-points, and different programs and functionals share no zero
| Program | Functional | Cutoff (eV) | Cell | Å³/atom | k-points | Energy (eV) | Pressure (GPa) | Largest force (eV/Å) |
| --- | --- | --- | --- | --- | --- | --- | --- | --- |
| VASP | r2scan+rvv10 (spin) | 500 | K2Se10Br6O6 | 29.200 | 6 | −284.92725 |  | 0.1815 |
| VASP | r2scan+rvv10 | 600 | K2Se10Br6O6 | 27.279 | 6 | −285.09243 | 0.001 | 0.0175 |
| VASP | r2scan+rvv10 | 600 | K2Se10Br6O6 | 27.280 | 7 | −285.09079 | 0.001 | 0.0052 |
| VASP | r2scan+rvv10 (spin) | 500 | K2Se10Br6O6 | 34.187 | 6 | −284.36287 |  | 0.2018 |
| VASP | r2scan+rvv10 | 600 | K2Se10Br6O6 | 27.316 | 4 | −285.07461 | 0.027 | 0.1658 |
| VASP | r2scan+rvv10 | 600 | K2Se10Br6O6 | 27.293 | 6 | −285.09223 | −0.009 | 0.0177 |
| VASP | r2scan+rvv10 | 600 | K2Se10Br6O6 | 27.258 | 19 | −285.09270 | 0.003 | 0.0103 |
| VASP | r2scan+rvv10 (spin) | 500 | Se8O16 | 15.414 | 7 | −223.52324 |  | 0.1769 |
| VASP | r2scan+rvv10 | 600 | Se8O16 | 14.462 | 5 | −223.63395 | 0.028 | 0.0123 |
| VASP | r2scan+rvv10 | 600 | Se8O16 | 14.462 | 12 | −223.63981 | 0.015 | 0.0177 |
| VASP | r2scan+rvv10 (spin) | 500 | K2Se1Br6 | 32.068 | 3 | −117.97140 |  | 0.0354 |
| VASP | r2scan+rvv10 | 600 | K2Se1Br6 | 30.701 | 3 | −118.00262 | 0.041 | 0.0062 |
| VASP | r2scan+rvv10 | 600 | K2Se1Br6 | 30.701 | 8 | −117.99000 | 0.078 | 0.0184 |
| VASP | r2scan+rvv10 | 600 | K2Se10Br6O6 | 27.258 | 10 | −285.09257 | 0.021 | 0.0107 |
